# Phonons of KNO3 in DFT: Cs2KZn6H12Au3N6O30

Calculated with VASP (r²SCAN+rVV10) and phonopy.

## The displacements

| Run | Atom | Displacement (Å) | Energy above the undisplaced cell (meV) | Restoring force over displacement (eV/Å²) | Electronic steps |
| --- | --- | --- | --- | --- | --- |
| 1 | N 1 | −0.0098 −0.0174 0.0000 | 12.80 | 62.255 | 10 |
| 2 | N 1 | 0.0111 0.0000 −0.0166 | 12.12 | 60.357 | 10 |
| 3 | O 17 | 0.0111 0.0000 −0.0166 | 3.83 | 17.807 | 10 |
| 4 | O 17 | 0.0111 0.0000 0.0166 | 3.90 | 17.288 | 10 |
| 5 | O 17 | −0.0098 −0.0174 0.0000 | 6.48 | 31.023 | 10 |
| 6 | O 33 | −0.0098 −0.0174 0.0000 | 2.67 | 11.599 | 10 |
| 7 | O 33 | 0.0111 0.0000 −0.0166 | 7.14 | 35.115 | 10 |
| 8 | K 65 | −0.0098 −0.0174 0.0000 | 0.92 | 2.835 | 10 |
| 9 | K 65 | 0.0111 0.0000 −0.0166 | 0.73 | 3.013 | 10 |
| 10 | N 1 | 0.0098 0.0174 0.0000 | 12.78 | 62.205 | 10 |
| 11 | N 1 | −0.0111 0.0000 0.0166 | 11.76 | 57.506 | 10 |
| 12 | O 17 | −0.0111 0.0000 0.0166 | 4.04 | 18.105 | 10 |
| 13 | O 17 | −0.0111 0.0000 −0.0166 | 3.65 | 17.035 | 10 |
| 14 | O 17 | 0.0098 0.0174 0.0000 | 7.18 | 33.983 | 10 |
| 15 | O 33 | 0.0098 0.0174 0.0000 | 2.67 | 11.661 | 10 |
| 16 | O 33 | −0.0111 0.0000 0.0166 | 8.05 | 39.297 | 9 |
| 17 | K 65 | 0.0098 0.0174 0.0000 | 0.90 | 2.815 | 9 |
| 18 | K 65 | −0.0111 0.0000 0.0166 | 0.79 | 3.012 | 10 |

## The run that the report quotes

```
DAV:   4    -0.639357443587E+03   -0.30004E-02   -0.26792E-02  1056   0.647E-01    0.699E-01
DAV:   5    -0.639354418112E+03    0.30255E-02   -0.10539E-02  1072   0.377E-01    0.362E-01
DAV:   6    -0.639354700001E+03   -0.28189E-03   -0.29649E-03  1088   0.157E-01    0.231E-01
DAV:   7    -0.639354670988E+03    0.29013E-04   -0.46342E-04  1040   0.976E-02    0.648E-02
DAV:   8    -0.639354662103E+03    0.88851E-05   -0.66019E-05   984   0.251E-02    0.316E-02
DAV:   9    -0.639354658289E+03    0.38144E-05   -0.88317E-06   608   0.112E-02    0.458E-03
DAV:  10    -0.639354658048E+03    0.24111E-06   -0.22246E-06   496   0.793E-03
   1 F= -.63935466E+03 E0= -.63935466E+03  d E =-.120032E-21
```

```
  FREE ENERGIE OF THE ION-ELECTRON SYSTEM (eV)
  ---------------------------------------------------
  free  energy   TOTEN  =      -639.35465805 eV

  energy  without entropy=     -639.35465805  energy(sigma->0) =     -639.35465805
 POSITION                                       TOTAL-FORCE (eV/Angst)
 -----------------------------------------------------------------------------------
      2.44092     -4.05040      6.78984         0.279322      1.272753     -0.035502
     -3.62207     -9.41029     -2.31595         0.001095     -0.012225     -0.003876
      2.45076     -4.03298     -2.31595         0.000810      0.001712      0.000098
      2.45076     -9.41029     -2.31595         0.001319     -0.012202      0.004126
      3.62207     -1.34433      2.31595        -0.000885      0.000031      0.003712
      3.62207     -6.72164      2.31595        -0.001331     -0.000160     -0.003946
      9.69489     -1.34433      2.31595        -0.001127     -0.003089     -0.004968
      3.62207     -6.72164     -6.78984        -0.001099     -0.003098      0.004748
     -0.58566     -4.03298     -2.23695        -0.004250      0.032977     -0.000312
     -0.58566     -9.41029     -2.23695         0.001406     -0.008455     -0.001641
      5.48717     -4.03298     -2.23695        -0.004361      0.033499      0.000309
     -0.58566     -9.41029      6.86884         0.000781     -0.008803      0.001328
      6.65848     -1.34433     -6.86884        -0.001045      0.000546      0.000314
      0.58566     -6.72164      2.23695        -0.001327      0.000983     -0.000139
      6.65848     -1.34433      2.23695        -0.001495      0.000863     -0.007189
      6.65848     -6.72164      2.23695        -0.000843      0.000726      0.007125
     -0.58543     -5.11914     -2.86479        -0.008183     -0.020845     -0.009320
     -0.58543    -10.49645     -2.86479        -0.002425     -0.001861     -0.003181
      5.48739     -5.11914     -2.86479         0.007752     -0.020704     -0.009115
     -0.58543    -10.49645      6.24100         0.000219     -0.002051     -0.004251
      0.58543     -2.43049      2.86479         0.000648     -0.007489      0.004489
      0.58543     -7.80780      2.86479         0.001567     -0.006418      0.006542
      6.65826     -2.43049      2.86479         0.001141     -0.008964      0.007027
      0.58543     -7.80780     -6.24100         0.000859     -0.005048      0.002729
      8.52381     -2.94682     -1.68810        -0.094989     -0.477366     -0.146795
      2.45098     -8.32413      7.41768        -0.000533      0.015220      0.007992
      2.45098     -2.94682     -1.68810        -0.000791      0.006036      0.004963
      2.45098     -8.32413     -1.68810        -0.000951      0.013730      0.006799
      3.62184     -0.25816      1.68810         0.000691      0.008316     -0.006429
      3.62184     -5.63547      1.68810         0.001316      0.006125     -0.004080
      9.69467     -0.25816      1.68810         0.001052      0.007792     -0.003369
      3.62184     -5.63547     -7.41768         0.000193      0.008964     -0.008866
      0.61008     -1.34433      0.98353         0.001223      0.000077     -0.008724
      0.61008     -6.72164      0.98353        -0.001172     -0.000084     -0.009293
      6.68291     -1.34433      0.98353        -0.001272     -0.000254     -0.003826
      6.68291     -6.72164      0.98353         0.001251     -0.000142     -0.014131
     -0.61008     -4.03298     -0.98353         0.000567     -0.006712      0.009223
     -0.61008     -9.41029     -0.98353        -0.001277      0.002575      0.010127
      5.46274     -4.03298     -0.98353         0.000537     -0.006368      0.008675
      5.46274     -9.41029     -0.98353         0.001085      0.002573      0.008030
      3.64649     -1.34433      3.56936         0.000527     -0.000509      0.006231
      3.64649     -6.72164      3.56936        -0.000562     -0.000295      0.012110
      3.64649     -1.34433     -5.53643        -0.000183      0.000770      0.012683
      3.64649     -6.72164     -5.53643         0.000354      0.000806      0.005418
      2.42633     -4.03298      5.53643        -0.090190     -0.222420     -0.012038
      2.42633     -9.41029      5.53643        -0.000351      0.003139     -0.006321
      2.42633     -4.03298     -3.56936         0.000172     -0.000518     -0.009156
      2.42633     -9.41029     -3.56936         0.000204      0.003076     -0.011783
      6.65826     -0.25816     -6.24100         0.000375      0.007502      0.003873
      0.58543     -5.63547      2.86479         0.001172      0.005694      0.005773
      6.65826     -0.25816      2.86479         0.001152      0.008859      0.007748
      6.65826     -5.63547      2.86479         0.000771      0.005092      0.003440
      5.48739     -2.94682      6.24100         0.007472     -0.006796     -0.000975
     -0.58543     -8.32413     -2.86479        -0.002227      0.011468     -0.005799
      5.48739     -2.94682     -2.86479        -0.008656     -0.007355     -0.001058
      5.48739     -8.32413     -2.86479         0.000505      0.012107     -0.007084
      3.62184     -2.43049      1.68810         0.000760     -0.007863     -0.006296
      3.62184     -7.80780      1.68810         0.001280     -0.005459     -0.003878
      3.62184     -2.43049     -7.41768         0.001693     -0.004672     -0.001491
     -2.45098     -7.80780      1.68810         0.000896     -0.005796     -0.006859
      2.45098     -5.11914      7.41768        -0.086483     -0.556734      0.195366
     -3.62184    -10.49645     -1.68810        -0.000969     -0.000058      0.003599
      2.45098     -5.11914     -1.68810        -0.000678     -0.007895      0.005479
      2.45098    -10.49645     -1.68810        -0.001251      0.001370      0.002300
      1.54866     -4.03298      0.76111        -0.000191      0.001195     -0.002255
      1.54866     -9.41029      0.76111         0.001253     -0.002527     -0.002859
      7.62148     -4.03298      0.76111         0.000693      0.015193     -0.000632
     -4.52417     -9.41029      0.76111        -0.000687     -0.002348     -0.000095
     10.59699     -1.34433     -0.76111        -0.012096     -0.010543     -0.004963
     -1.54866     -6.72164     -0.76111         0.010631     -0.008619      0.007076
      4.52417     -1.34433     -0.76111         0.003088     -0.000980      0.002076
      4.52417     -6.72164     -0.76111        -0.003305     -0.001442      0.002436
      4.58507     -4.03298      3.79179         0.000182      0.002749      0.002830
     -1.48776     -9.41029     -5.31400         0.000612     -0.001580      0.001097
      4.58507     -4.03298     -5.31400         0.000014      0.002019      0.001482
     -1.48776     -9.41029      3.79179        -0.000862     -0.002007      0.002287
      7.56058     -1.34433     -3.79179         0.007843     -0.011407      0.012762
      1.48776     -6.72164      5.31400        -0.007303     -0.014388     -0.018036
      7.56058     -1.34433      5.31400        -0.001256     -0.001151     -0.002708
      1.48776     -6.72164     -3.79179         0.000126     -0.000835     -0.001181
 -----------------------------------------------------------------------------------
    total drift:                                0.000227     -0.000399     -0.001374
```

## Frequencies at the wave vectors that the supercell holds, in THz

(0.500, 0.000, 0.000): 1.50 1.50 2.04 2.04 2.59 2.59 2.70 2.70 2.82 2.82 3.04 3.04 3.40 3.40 3.48 3.48 4.10 4.10 4.15 4.15 4.28 4.28 4.62 4.62 4.73 4.73 5.07 5.07 5.18 5.18 5.28 5.28 5.44 5.44 5.70 5.70 21.77 21.77 21.79 21.79 21.80 21.80 21.81 21.81 24.74 24.74 25.53 25.53 32.31 32.31 32.37 32.37 40.87 40.87 40.94 40.94 42.71 42.71 43.82 43.82

(0.250, 0.500, 0.500): 1.78 1.78 1.88 1.88 2.19 2.19 2.36 2.36 2.98 2.98 3.47 3.47 3.92 3.92 3.96 3.96 4.17 4.17 4.20 4.20 4.32 4.32 4.34 4.34 4.80 4.80 4.83 4.83 5.08 5.08 5.13 5.13 5.23 5.23 5.30 5.30 21.75 21.75 21.76 21.76 21.80 21.80 21.81 21.81 25.19 25.19 25.19 25.19 32.34 32.34 32.34 32.34 41.29 41.29 41.81 41.81 42.20 42.20 42.33 42.33

Further known sources of error: the electrons' incomplete convergence.
